# A search for the first reaction for S2: GdMnSbO5

Its self-consistent runs, the preliminary ones and those for corrections included. Energies and band edges depend on the cutoff and k-points, and different programs and functionals share no zero
| Program | Functional | Cutoff (eV) | Cell | Å³/atom | k-points | Energy (eV) | Pressure (GPa) | Largest force (eV/Å) |
| --- | --- | --- | --- | --- | --- | --- | --- | --- |
| VASP | r2scan+rvv10 (spin) | 500 | Mn6O8 | 11.164 | 8 | −171.78652 |  | 0.0314 |
| VASP | r2scan+rvv10 (spin) | 600 | Mn6O8 | 11.203 | 8 | −171.84262 | −0.046 | 0.0088 |
| VASP | r2scan+rvv10 (spin) | 600 | Mn6O8 | 11.203 | 21 | −171.84262 | −0.049 | 0.0092 |
| VASP | r2scan+rvv10 (spin) | 500 | Mn6O8 | 11.203 | 12 | −172.09122 |  | 0.2442 |
| VASP | r2scan+rvv10 (spin) | 500 | Mn6O8 | 11.203 | 12 | −171.78896 |  | 0.0216 |
| VASP | r2scan+rvv10 (spin) | 500 | Mn6O8 | 11.203 | 12 | −172.17910 |  | 0.1269 |
| VASP | r2scan+rvv10 (spin) | 500 | Mn6O8 | 11.203 | 18 | −172.27445 |  | 0.2002 |
| VASP | r2scan+rvv10 (spin) | 600 | Mn6O8 | 11.007 | 8 | −172.36959 | 0.028 | 0.0120 |
| VASP | r2scan+rvv10 (spin) | 500 | Gd6Sb2O14 | 13.703 | 7 | −443.83616 |  | 0.0574 |
| VASP | r2scan+rvv10 (spin) | 600 | Gd6Sb2O14 | 13.602 | 7 | −443.89027 | 0.010 | 0.0071 |
| VASP | r2scan+rvv10 (spin) | 500 | Gd6Sb2O14 | 13.602 | 7 | −443.86257 |  | 0.0089 |
| VASP | r2scan+rvv10 (spin) | 500 | Gd6Sb2O14 | 13.602 | 7 | −443.84644 |  | 0.0064 |
| VASP | r2scan+rvv10 (spin) | 500 | Gd6Sb2O14 | 13.602 | 7 | −443.86605 |  | 0.0103 |
| VASP | r2scan+rvv10 (spin) | 600 | Gd6Sb2O14 | 13.602 | 18 | −443.91051 | −0.007 | 0.0075 |
| VASP | r2scan+rvv10 (spin) | 500 | Gd6Sb10O24 | 16.055 | 3 | −729.74136 |  | 0.0823 |
| VASP | r2scan+rvv10 (spin) | 600 | Gd6Sb10O24 | 15.857 | 3 | −729.84456 | 0.069 | 0.0222 |
| VASP | r2scan+rvv10 (spin) | 500 | Gd6Sb10O24 | 15.857 | 4 | −729.77800 |  | 0.0308 |
| VASP | r2scan+rvv10 (spin) | 500 | Gd6Sb10O24 | 15.857 | 3 | −729.77526 |  | 0.0305 |
| VASP | r2scan+rvv10 (spin) | 500 | Gd6Sb10O24 | 15.857 | 4 | −729.78020 |  | 0.0311 |
| VASP | r2scan+rvv10 (spin) | 600 | Gd6Sb10O24 | 15.857 | 9 | −729.85785 | 0.023 | 0.0263 |
| VASP | r2scan+rvv10 (spin) | 500 | Gd3Mn2Sb3O14 | 12.583 | 6 | −365.52000 |  | 0.0817 |
| VASP | r2scan+rvv10 (spin) | 600 | Gd3Mn2Sb3O14 | 12.529 | 6 | −365.56500 | −0.035 | 0.0080 |
| VASP | r2scan+rvv10 (spin) | 600 | Gd3Mn2Sb3O14 | 12.529 | 18 | −365.56641 | −0.039 | 0.0075 |
| VASP | r2scan+rvv10 (spin) | 500 | Gd3Mn2Sb3O14 | 12.529 | 10 | −365.52841 |  | 0.0132 |
| VASP | r2scan+rvv10 (spin) | 500 | Gd3Mn2Sb3O14 | 12.529 | 10 | −365.52852 |  | 0.0097 |
| VASP | r2scan+rvv10 (spin) | 500 | Gd3Mn2Sb3O14 | 12.529 | 10 | −365.54471 |  | 0.0229 |
| VASP | r2scan+rvv10 (spin) | 500 | Gd3Mn2Sb3O14 | 12.529 | 10 | −365.55583 |  | 0.0153 |
| VASP | r2scan+rvv10 (spin) | 600 | Gd3Mn2Sb3O14 | 12.529 | 14 | −365.59363 | −0.111 | 0.0116 |
| VASP | r2scan+rvv10 (spin) | 500 | Mn16O24 | 10.415 | 4 | −453.12808 |  | 4.1524 |
| VASP | r2scan+rvv10 (spin) | 600 | Mn16O24 | 10.373 | 4 | −480.54117 | −0.029 | 0.0261 |
| VASP | r2scan+rvv10 (spin) | 500 | Mn16O24 | 10.373 | 7 | −478.94469 |  | 0.3851 |
| VASP | r2scan+rvv10 (spin) | 500 | Mn16O24 | 10.373 | 7 | −480.37016 |  | 0.0351 |
| VASP | r2scan+rvv10 (spin) | 500 | Mn16O24 | 10.373 | 14 | −479.34915 |  | 0.3776 |
| VASP | r2scan+rvv10 (spin) | 600 | Mn16O24 | 10.336 | 10 | −479.89196 | −0.025 | 0.0392 |
| VASP | r2scan+rvv10 (spin) | 600 | Mn16O24 | 10.373 | 11 | −480.52871 | −0.056 | 0.0249 |
| VASP | r2scan+rvv10 (spin) | 600 | Mn16O24 | 10.336 | 21 | −479.89190 | −0.041 | 0.0400 |
| VASP | r2scan+rvv10 | 600 | C1O2 | 650.000 | 1 | −25.19197 | −0.000 | 0.0070 |
| VASP | r2scan+rvv10 | 600 | C1O2 | 650.000 | 1 | −25.19197 | −0.000 | 0.0072 |
| VASP | r2scan+rvv10 (spin) | 500 | C4O8 | 17.268 | 4 | −101.83379 |  | 0.3835 |
| VASP | r2scan+rvv10 | 600 | C4O8 | 13.412 | 4 | −102.13508 | −0.073 | 0.0234 |
| VASP | r2scan+rvv10 | 600 | C4O8 | 13.446 | 4 | −102.13466 | −0.009 | 0.0006 |
| VASP | r2scan+rvv10 | 600 | C4O8 | 13.446 | 15 | −102.13500 | −0.185 | 0.0004 |
| VASP | r2scan+rvv10 (spin) | 500 | C4O8 | 14.733 | 6 | −102.00402 |  | 0.3249 |
| VASP | r2scan+rvv10 | 600 | C4O8 | 13.441 | 4 | −102.13432 | −0.038 | 0.0099 |
| VASP | r2scan+rvv10 | 600 | C4O8 | 13.441 | 15 | −102.13514 | −0.208 | 0.0097 |
| VASP | r2scan+rvv10 (spin) | 500 | C2O4 | 14.759 | 18 | −50.96311 |  | 0.3321 |
| VASP | r2scan+rvv10 | 600 | C2O4 | 13.429 | 15 | −51.01568 | −0.078 | 0.0307 |
| VASP | r2scan+rvv10 | 600 | C2O4 | 13.429 | 60 | −51.01582 | −0.232 | 0.0301 |
| VASP | r2scan+rvv10 (spin) | 500 | Sb4O8 | 12.907 | 13 | −166.10136 |  | 0.0462 |
| VASP | r2scan+rvv10 | 600 | Sb4O8 | 12.714 | 12 | −166.12667 | −0.067 | 0.0103 |
| VASP | r2scan+rvv10 | 600 | Sb4O8 | 12.714 | 42 | −166.12368 | −0.084 | 0.0111 |
| VASP | r2scan+rvv10 (spin) | 500 | Gd4C6O18 | 14.101 | 4 | −391.92827 |  | 0.2422 |
| VASP | r2scan+rvv10 (spin) | 600 | Gd4C6O18 | 13.836 | 3 | −392.10667 | −0.018 | 0.0033 |
| VASP | r2scan+rvv10 (spin) | 500 | Gd4C6O18 | 13.836 | 8 | −391.98152 |  | 0.0367 |
| VASP | r2scan+rvv10 (spin) | 500 | Gd4C6O18 | 13.836 | 4 | −391.98239 |  | 0.0373 |
| VASP | r2scan+rvv10 (spin) | 600 | Gd4C6O18 | 13.836 | 8 | −392.10762 | −0.217 | 0.0016 |
| VASP | r2scan+rvv10 (spin) | 500 | Mn2C2O6 | 10.236 | 13 | −104.18876 |  | 0.1853 |
| VASP | r2scan+rvv10 (spin) | 600 | Mn2C2O6 | 10.110 | 7 | −104.23451 | −0.016 | 0.0002 |
| VASP | r2scan+rvv10 (spin) | 500 | Mn2C2O6 | 10.110 | 10 | −104.24283 |  | 0.0667 |
| VASP | r2scan+rvv10 (spin) | 500 | Mn2C2O6 | 10.110 | 10 | −104.19689 |  | 0.0339 |
| VASP | r2scan+rvv10 (spin) | 500 | Mn4C4O12 | 10.110 | 16 | −208.44387 |  | 0.0815 |
| VASP | r2scan+rvv10 (spin) | 500 | Mn2C2O6 | 10.110 | 13 | −104.19651 |  | 0.0361 |
| VASP | r2scan+rvv10 (spin) | 500 | Mn4C4O12 | 10.110 | 16 | −208.45884 |  | 0.0773 |
| VASP | r2scan+rvv10 (spin) | 500 | Mn4C4O12 | 10.110 | 5 | −208.43880 |  | 0.0619 |
| VASP | r2scan+rvv10 (spin) | 600 | Mn2C2O6 | 10.110 | 28 | −104.28165 | −0.460 | 0.0304 |
| VASP | r2scan+rvv10 (spin) | 500 | Mn1Sb1O4 | 11.385 | 20 | −75.43772 |  | 0.0079 |
| VASP | r2scan+rvv10 (spin) | 600 | Mn1Sb1O4 | 11.268 | 20 | −75.45444 | 0.086 | 0.0106 |
| VASP | r2scan+rvv10 (spin) | 600 | Mn1Sb1O4 | 11.268 | 76 | −75.45512 | 0.067 | 0.0096 |
| VASP | r2scan+rvv10 (spin) | 500 | Mn2Sb2O8 | 11.268 | 20 | −150.98537 |  | 0.0918 |
| VASP | r2scan+rvv10 (spin) | 500 | Mn1Sb1O4 | 11.268 | 33 | −75.44542 |  | 0.0271 |
| VASP | r2scan+rvv10 (spin) | 500 | Mn2Sb2O8 | 11.268 | 18 | −151.00181 |  | 0.0702 |
| VASP | r2scan+rvv10 (spin) | 500 | Mn2Sb2O8 | 11.268 | 24 | −151.01637 |  | 0.0948 |
| VASP | r2scan+rvv10 (spin) | 500 | Mn2Sb2O8 | 11.268 | 23 | −150.90159 |  | 0.0268 |
| VASP | r2scan+rvv10 (spin) | 600 | Mn2Sb2O8 | 11.268 | 48 | −151.03919 | −0.410 | 0.1095 |
| VASP | r2scan+rvv10 (spin) | 500 | Gd1Mn1Sb1O6 | 12.357 | 13 | −138.33987 |  | 0.0569 |
| VASP | r2scan+rvv10 (spin) | 600 | Gd1Mn1Sb1O6 | 12.288 | 10 | −138.36596 | −0.006 | 0.0041 |
| VASP | r2scan+rvv10 (spin) | 500 | Gd1Mn1Sb1O6 | 12.288 | 13 | −138.34454 |  | 0.0227 |
| VASP | r2scan+rvv10 (spin) | 500 | Gd1Mn1Sb1O6 | 12.288 | 13 | −138.34390 |  | 0.0164 |
| VASP | r2scan+rvv10 (spin) | 500 | Gd2Mn2Sb2O12 | 12.288 | 20 | −276.69051 |  | 0.0248 |
| VASP | r2scan+rvv10 (spin) | 600 | Gd1Mn1Sb1O6 | 12.288 | 34 | −138.36776 | −0.042 | 0.0113 |
